# A search for the first reaction for F1-2: Sr6Ti3Ge2RuO18

Its self-consistent runs, the preliminary ones and those for corrections included. Energies and band edges depend on the cutoff and k-points, and different programs and functionals share no zero
| Program | Functional | Cutoff (eV) | Cell | Å³/atom | k-points | Energy (eV) | Pressure (GPa) | Largest force (eV/Å) |
| --- | --- | --- | --- | --- | --- | --- | --- | --- |
| VASP | r2scan+rvv10 (spin) | 500 | Sr2Ge1Ti1O6 | 11.342 | 8 | −132.63279 |  | 0.0613 |
| VASP | r2scan+rvv10 | 600 | Sr2Ge1Ti1O6 | 11.366 | 4 | −132.63808 | 0.004 | 0.0018 |
| VASP | r2scan+rvv10 | 600 | Sr2Ge1Ti1O6 | 11.366 | 16 | −132.65443 | −0.019 | 0.0035 |
| VASP | r2scan+rvv10 (spin) | 500 | O24Ru4Sr8Ti4 | 11.975 | 6 | −567.20354 |  | 0.0271 |
| VASP | r2scan+rvv10 (spin) | 600 | O24Ru4Sr8Ti4 | 11.902 | 6 | −567.34636 | −0.055 | 0.0032 |
| VASP | r2scan+rvv10 | 500 | O24Ru4Sr8Ti4 | 11.902 | 9 | −565.90505 |  | 0.0845 |
| VASP | r2scan+rvv10 (spin) | 500 | O24Ru4Sr8Ti4 | 11.902 | 9 | −567.34692 |  | 0.0762 |
| VASP | r2scan+rvv10 (spin) | 500 | O24Ru4Sr8Ti4 | 11.902 | 15 | −566.83254 |  | 0.4038 |
| VASP | r2scan+rvv10 (spin) | 500 | O24Ru4Sr8Ti4 | 11.902 | 9 | −566.64911 |  | 0.1723 |
| VASP | r2scan+rvv10 (spin) | 600 | O24Ru4Sr8Ti4 | 11.900 | 10 | −566.96105 | −0.019 | 0.0050 |
| VASP | r2scan+rvv10 (spin) | 600 | O24Ru4Sr8Ti4 | 11.902 | 20 | −567.44341 | −0.068 | 0.0203 |
| VASP | r2scan+rvv10 (spin) | 600 | O24Ru4Sr8Ti4 | 11.900 | 33 | −566.98760 | 0.004 | 0.1776 |
| VASP | r2scan+rvv10 (spin) | 600 | O24Ru4Sr8Ti4 | 11.901 | 33 | −567.00287 | −0.004 | 0.0032 |
| VASP | r2scan+rvv10 (spin) | 500 | Sr16Ge8O32 | 14.966 | 5 | −761.44713 |  | 0.1507 |
| VASP | r2scan+rvv10 | 600 | Sr16Ge8O32 | 14.745 | 3 | −761.50827 | 0.053 | 0.0288 |
| VASP | r2scan+rvv10 | 600 | Sr16Ge8O32 | 14.745 | 12 | −761.51357 | −0.013 | 0.0283 |
| VASP | r2scan+rvv10 (spin) | 500 | Sr2Ti2O6 | 11.924 | 12 | −138.81966 |  | 0.0113 |
| VASP | r2scan+rvv10 | 600 | Sr2Ti2O6 | 11.824 | 6 | −138.82497 | 0.016 | 0.0024 |
| VASP | r2scan+rvv10 | 600 | Sr2Ti2O6 | 11.824 | 27 | −138.84486 | −0.047 | 0.0079 |
| VASP | r2scan+rvv10 (spin) | 500 | Sr4Ge2H16O16 | 9.344 | 10 | −317.94574 |  | 0.2096 |
| VASP | r2scan+rvv10 | 600 | Sr4Ge2H16O16 | 9.109 | 7 | −318.09419 | 0.024 | 0.0367 |
| VASP | r2scan+rvv10 | 600 | Sr4Ge2H16O16 | 9.109 | 24 | −318.09547 | −0.084 | 0.0364 |
| VASP | r2scan+rvv10 (spin) | 500 | Sr8Ge4O16 | 14.895 | 8 | −380.70320 |  | 0.2141 |
| VASP | r2scan+rvv10 | 600 | Sr8Ge4O16 | 14.734 | 6 | −380.73431 | −0.016 | 0.0117 |
| VASP | r2scan+rvv10 | 600 | Sr8Ge4O16 | 14.734 | 20 | −380.73574 | 0.002 | 0.0114 |
| VASP | r2scan+rvv10 (spin) | 500 | Sr1Ti1O3 | 11.953 | 10 | −69.40312 |  | 0.0000 |
| VASP | r2scan+rvv10 | 600 | Sr1Ti1O3 | 11.838 | 8 | −69.41025 | 0.042 | 0.0000 |
| VASP | r2scan+rvv10 | 600 | Sr1Ti1O3 | 11.838 | 28 | −69.42068 | −0.004 | 0.0000 |
| VASP | r2scan+rvv10 (spin) | 500 | Sr2Ge2O8H4 | 11.407 | 10 | −158.08452 |  | 0.2059 |
| VASP | r2scan+rvv10 | 600 | Sr2Ge2O8H4 | 11.437 | 10 | −158.10811 | −0.078 | 0.0058 |
| VASP | r2scan+rvv10 | 600 | Sr2Ge2O8H4 | 11.437 | 33 | −158.10839 | −0.083 | 0.0065 |
| VASP | r2scan+rvv10 (spin) | 500 | Sr4H8O8 | 11.657 | 10 | −191.72966 |  | 0.1626 |
| VASP | r2scan+rvv10 | 600 | Sr4H8O8 | 11.384 | 6 | −191.81208 | 0.023 | 0.0250 |
| VASP | r2scan+rvv10 | 600 | Sr4H8O8 | 11.384 | 28 | −191.81341 | −0.059 | 0.0245 |
| VASP | r2scan+rvv10 (spin) | 500 | Sr3Ti2Ru1O9 | 11.959 | 7 | −211.23012 |  | 0.1015 |
| VASP | r2scan+rvv10 (spin) | 600 | Sr3Ti2Ru1O9 | 11.882 | 13 | −211.24975 | 0.043 | 0.0050 |
| VASP | r2scan+rvv10 | 500 | Sr3Ti2Ru1O9 | 11.882 | 17 | −210.83932 |  | 0.1413 |
| VASP | r2scan+rvv10 (spin) | 500 | Sr3Ti2Ru1O9 | 11.882 | 17 | −211.22284 |  | 0.0190 |
| VASP | r2scan+rvv10 (spin) | 500 | Sr6Ti4Ru2O18 | 11.882 | 25 | −422.25818 |  | 0.0924 |
| VASP | r2scan+rvv10 (spin) | 500 | Sr3Ti2Ru1O9 | 11.882 | 24 | −211.23591 |  | 0.0238 |
| VASP | r2scan+rvv10 (spin) | 500 | Sr6Ti4Ru2O18 | 11.882 | 10 | −422.37130 |  | 0.0205 |
| VASP | r2scan+rvv10 (spin) | 500 | Sr3Ti2Ru1O9 | 11.880 | 24 | −211.17884 |  | 0.0738 |
| VASP | r2scan+rvv10 (spin) | 500 | Sr3Ti2Ru1O9 | 11.882 | 13 | −211.21530 |  | 0.0038 |
| VASP | r2scan+rvv10 (spin) | 500 | Sr3Ti2Ru1O9 | 11.880 | 24 | −211.17880 |  | 0.0601 |
| VASP | r2scan+rvv10 (spin) | 600 | Sr3Ti2Ru1O9 | 11.882 | 38 | −211.26720 | 0.007 | 0.0180 |
